# Thermoelectric transport: Rb3SrCaCdCl9, polymorph S1112

The nominal charges in Rb3SrCaCdCl9 are Rb +1, Sr +2, Ca +2, Cd +2 and Cl -1.

Seebeck coefficient from the bands alone at 300 K, by net doping, for S1112 with a gap of 7.26 eV, in μV/K (VASP, r²SCAN without spin–orbit coupling; BoltzTraP2; ± is the largest change with a tenth of the k-points left out)
| State | Carriers | 10¹⁸ per cm³ | 10¹⁹ | 10²⁰ | 10¹⁹, with the rate following the density of states |
| --- | --- | --- | --- | --- | --- |
| S1112 | holes (too heavy for band transport) | +630 | +432 ± 2 | +233 | +410 |
| S1112 | electrons | −465 | −271 ± 2 | −102 | −220 |

No power factor or zT
Neither is given for holes and electrons, since their scattering wasn't calculated.
